# Charges and bonding: Rb3Er2Cl3O12, polymorph S2

Calculated with VASP (r²SCAN+rVV10, r²SCAN and HSE06).

The nominal charges in Rb3Er2Cl3O12 are Rb +1, Er +3, Cl +5 and O -2.

Charges and bonding of Rb3Er2Cl3O12 in polymorph S2
Structure: S2 (P1), 40 atoms
4f electrons kept in the core: Er
Spins: parallel, as relaxed; U − J: none
Method: Bader basins of the density in r²SCAN with rVV10, by critic2

Bader charges (e) and basin volumes (Å³), as each element's mean (± is the change with lighter settings and to HSE06, and at least 0.01)
Rb: +0.85 ± 0.01, nominal charge +1, volume 26.0, sites from +0.84 to +0.86
Er: +2.06 ± 0.02, nominal charge +3, volume 13.5, sites from +2.05 to +2.08
Cl: -0.81 ± 0.01, nominal charge +5, volume 34.2, sites from -0.83 to -0.78
O: -0.35 ± 0.01, nominal charge -2, volume 16.0, sites from -1.35 to +0.01
Nominal charges are assumed with the formula, for every polymorph alike, and need not be this structure's oxidation states

Hirshfeld charges (e), as each element's mean
Rb +0.26, Er +0.55, Cl -0.26, O -0.09

Least density on the line between neighbours (e/Å³), as a mean, with their mean distance and the ELF there
O–O: 3.73 at 1.21 Å, ELF 0.82
Er–O: 0.43 at 2.32 Å, ELF 0.20
Er–Cl: 0.23 at 2.79 Å, ELF 0.13
Rb–Cl: 0.10 at 3.17 Å, ELF 0.04
Rb–O: 0.08 at 3.06 Å, ELF 0.03
Rb–Er: 0.02 at 4.04 Å, ELF 0.01
Rb–Rb: 0.02 at 4.42 Å, ELF 0.01

Range of the smooth density's electrostatic energy at the nuclei, among each element's sites (eV; not core levels: no exchange, correlation or one-centre terms)
Rb 0.47, Er 0.08, Cl 0.78, O 6.83

Moments of 0.1 μB or more, in spheres (radii O 0.55 Å; the spin outside is missed, so projected moments can be larger)
O +0.58, +0.58, +0.58, +0.58, +0.58, +0.58, +0.58, +0.58, +0.59, +0.59, +0.58, +0.58, +0.58, +0.58, +0.58, +0.58

Wall time and hardware
r²SCAN+rVV10, self-consistent (for the charges), in VASP at 600 eV, 40 atoms of S2 (P1), 10 k-points, 195 bands: 1535 s on 60 CPU cores (AMD EPYC)
r²SCAN+rVV10, self-consistent (for the charges), in VASP at 600 eV, 40 atoms of S2 (P1), 10 k-points, 185 bands: 221 s on 60 CPU cores (AMD EPYC)
r²SCAN+rVV10, ELF of converged orbitals (for the charges), in VASP at 600 eV, 40 atoms of S2 (P1), 10 k-points, 195 bands: 15 s on 60 CPU cores (AMD EPYC)
r²SCAN, self-consistent (for the charges' error bars; the 2 passes that it took to settle the electrons), in VASP at 500 eV, 40 atoms of S2 (P1), 4 k-points, 182 bands: 1874 s on 16 CPU cores (Intel(R) Xeon(R) Processor @ 2.80GHz)
HSE06, self-consistent from converged r²SCAN orbitals (for the charges' error bars), in VASP at 500 eV, 40 atoms of S2 (P1), 4 k-points, 156 bands: 2017 s on 16 CPU cores (Intel(R) Xeon(R) Processor @ 2.80GHz)
Bader basins in critic2, 40 atoms of S2 (P1), grid 90×96×300: 7.2 s with 16 CPU threads (AMD EPYC)
Hirshfeld charges in critic2, 40 atoms of S2 (P1), grid 90×96×300: 15.1 s with 16 CPU threads (AMD EPYC)
